# The linear electro-optic effect: Si3Sn2Se9O, polymorph F2

The nominal charges in Si3Sn2Se9O are Si +4, Sn +4, Se -2 and O -2.

The state of this polymorph that was run is F2-1.

The modes are from r²SCAN+rVV10, and the response to a field from r²SCAN, in our DFT code.

A field changes the inverse of ε∞ by r times the field, which is the linear electro-optic effect. In a field too fast for the crystal to change its shape, r has two parts. The electrons' is −4d/n⁴ along a principal axis, from the second-harmonic tensor d that was calculated with the piezoelectricity. In pm/V, with the light's pairs xx, yy, zz, yz, xz and xy as rows and the field along x, y and z as columns, it is:

```
 0.000   0.377   0.000
 0.000   0.163   0.000
 0.000  -0.390   0.000
 4.940   0.000  -0.433
 0.000   5.003   0.000
 0.330   0.000   5.007
```

The ions' part comes from modes that both carry a dipole p and have a Raman tensor R. A field E moves the mode by p·E/ω², which changes ε∞ by 4πR/V times that. The dipoles and tensors are those calculated for the infrared and Raman spectra. Each mode gives the following to r₅₂, the largest entry of the whole, and to its own largest entry, in pm/V:

| cm⁻¹ | Symmetry | Size of p (e/√amu) | Size of R (Å²/√amu) | To r₅₂ | Its largest |
| --- | --- | --- | --- | --- | --- |
| 27.9 | B | 0.0179 | 0.897 | 0.0000 | 0.0660 |
| 28.8 | A | 0.0014 | 0.287 | -0.0002 | 0.0026 |
| 33.9 | B | 0.0139 | 0.929 | 0.0000 | 0.0327 |
| 37.7 | A | 0.0012 | 0.880 | 0.0025 | 0.0025 |
| 38.0 | B | 0.0446 | 0.674 | 0.0000 | 0.0755 |
| 40.1 | B | 0.0272 | 0.148 | 0.0000 | 0.0080 |
| 41.7 | A | 0.0009 | 1.009 | -0.0016 | 0.0016 |
| 44.2 | B | 0.0180 | 0.202 | 0.0000 | 0.0053 |
| 45.4 | A | 0.0015 | 0.824 | 0.0011 | 0.0027 |
| 45.9 | B | 0.0610 | 1.726 | 0.0000 | 0.1405 |
| 47.5 | A | 0.0061 | 1.079 | -0.0065 | 0.0085 |
| 48.1 | A | 0.0054 | 1.202 | 0.0053 | 0.0135 |
| 48.4 | B | 0.0686 | 1.950 | 0.0000 | 0.1510 |
| 51.2 | A | 0.0019 | 1.140 | 0.0018 | 0.0031 |
| 51.8 | A | 0.0096 | 0.634 | 0.0087 | 0.0087 |
| 52.2 | B | 0.0869 | 1.351 | 0.0000 | 0.1211 |
| 53.9 | A | 0.0185 | 1.744 | 0.0330 | 0.0332 |
| 54.3 | B | 0.0654 | 1.694 | 0.0000 | 0.1451 |
| 54.9 | A | 0.0223 | 1.167 | 0.0069 | 0.0351 |
| 56.6 | B | 0.1199 | 1.992 | 0.0000 | 0.2526 |
| 57.8 | A | 0.0231 | 1.081 | 0.0142 | 0.0300 |
| 57.9 | B | 0.0756 | 2.074 | 0.0000 | 0.1453 |
| 59.1 | B | 0.0851 | 1.855 | 0.0000 | 0.1294 |
| 59.4 | B | 0.0902 | 2.556 | 0.0000 | 0.2095 |
| 60.1 | A | 0.0224 | 0.520 | 0.0012 | 0.0153 |
| 61.3 | B | 0.0566 | 1.520 | 0.0000 | 0.0848 |
| 61.6 | A | 0.0159 | 2.174 | 0.0011 | 0.0486 |
| 61.8 | A | 0.0343 | 1.051 | 0.0093 | 0.0476 |
| 63.4 | A | 0.0122 | 1.283 | -0.0035 | 0.0170 |
| 63.4 | B | 0.1355 | 2.325 | 0.0000 | 0.2836 |
| 64.4 | B | 0.0662 | 1.411 | 0.0000 | 0.0523 |
| 65.2 | A | 0.0141 | 1.454 | 0.0002 | 0.0219 |
| 66.0 | B | 0.1632 | 2.837 | 0.0000 | 0.3683 |
| 67.3 | A | 0.0448 | 0.484 | -0.0070 | 0.0225 |
| 68.5 | B | 0.1006 | 1.759 | 0.0000 | 0.1180 |
| 69.1 | B | 0.1166 | 1.804 | 0.0000 | 0.1082 |
| 70.5 | A | 0.0311 | 2.093 | -0.0043 | 0.0605 |
| 70.9 | B | 0.0162 | 1.139 | 0.0000 | 0.0126 |
| 71.6 | A | 0.0456 | 1.266 | 0.0097 | 0.0486 |
| 72.5 | A | 0.0564 | 1.060 | -0.0069 | 0.0576 |
| 73.6 | A | 0.0131 | 0.704 | 0.0043 | 0.0063 |
| 74.0 | B | 0.1284 | 1.027 | 0.0000 | 0.0686 |
| 75.6 | B | 0.0505 | 1.559 | 0.0000 | 0.0446 |
| 76.1 | A | 0.0408 | 0.842 | 0.0149 | 0.0198 |
| 77.0 | B | 0.0578 | 1.461 | 0.0000 | 0.0367 |
| 77.4 | A | 0.0668 | 1.767 | 0.0211 | 0.0835 |
| 79.0 | B | 0.0510 | 0.548 | 0.0000 | 0.0169 |
| 79.6 | A | 0.2264 | 1.541 | 0.1463 | 0.1553 |
| 81.0 | B | 0.0456 | 1.616 | 0.0000 | 0.0372 |
| 81.3 | B | 0.0933 | 1.654 | 0.0000 | 0.0774 |
| 82.5 | A | 0.2772 | 4.475 | 0.4466 | 0.7526 |
| 83.6 | A | 0.1150 | 1.465 | 0.0514 | 0.0947 |
| 87.3 | B | 0.0389 | 1.208 | 0.0000 | 0.0220 |
| 89.2 | B | 0.0280 | 0.802 | 0.0000 | 0.0100 |
| 89.7 | A | 0.1834 | 2.159 | 0.1456 | 0.1639 |
| 91.5 | A | 0.3679 | 4.179 | 0.6784 | 0.6784 |
| 92.4 | B | 0.0790 | 2.294 | 0.0000 | 0.0607 |
| 92.9 | A | 0.0067 | 2.806 | 0.0010 | 0.0083 |
| 94.8 | B | 0.0638 | 1.051 | 0.0000 | 0.0242 |
| 98.7 | B | 0.1023 | 1.424 | 0.0000 | 0.0551 |
| 99.7 | B | 0.1183 | 2.107 | 0.0000 | 0.0698 |
| 102.1 | A | 0.4559 | 3.171 | 0.5005 | 0.5005 |
| 103.0 | A | 0.1643 | 2.016 | 0.1028 | 0.1028 |
| 106.3 | B | 0.0980 | 1.183 | 0.0000 | 0.0293 |
| 109.2 | A | 0.0314 | 1.968 | -0.0036 | 0.0236 |
| 111.9 | A | 0.0286 | 1.091 | -0.0045 | 0.0124 |
| 112.0 | B | 0.2177 | 3.376 | 0.0000 | 0.1998 |
| 113.2 | B | 0.1499 | 3.554 | 0.0000 | 0.1566 |
| 114.2 | B | 0.0930 | 1.573 | 0.0000 | 0.0364 |
| 115.0 | A | 0.0734 | 1.152 | 0.0225 | 0.0225 |
| 117.5 | A | 0.0224 | 3.427 | -0.0009 | 0.0224 |
| 117.6 | B | 0.1283 | 1.958 | 0.0000 | 0.0467 |
| 120.3 | B | 0.0666 | 2.000 | 0.0000 | 0.0248 |
| 120.9 | A | 0.0254 | 0.573 | -0.0012 | 0.0044 |
| 122.0 | A | 0.0213 | 1.202 | 0.0041 | 0.0049 |
| 123.2 | A | 0.0043 | 6.560 | 0.0004 | 0.0073 |
| 126.6 | B | 0.1686 | 3.516 | 0.0000 | 0.1160 |
| 128.5 | B | 0.1646 | 3.314 | 0.0000 | 0.1112 |
| 131.2 | A | 0.0528 | 2.945 | -0.0311 | 0.0311 |
| 137.3 | A | 0.1464 | 3.706 | 0.0984 | 0.0984 |
| 141.8 | A | 0.0007 | 2.824 | -0.0001 | 0.0005 |
| 143.8 | B | 0.0744 | 0.928 | 0.0000 | 0.0102 |
| 145.0 | A | 0.0827 | 2.418 | -0.0005 | 0.0508 |
| 148.2 | A | 0.1190 | 4.051 | -0.0564 | 0.0747 |
| 152.3 | B | 0.0429 | 0.491 | 0.0000 | 0.0025 |
| 153.0 | B | 0.0833 | 0.363 | 0.0000 | 0.0036 |
| 161.6 | B | 0.0498 | 1.268 | 0.0000 | 0.0069 |
| 164.3 | B | 0.0571 | 1.659 | 0.0000 | 0.0104 |
| 169.5 | A | 0.0790 | 4.017 | -0.0295 | 0.0430 |
| 175.0 | A | 0.0131 | 21.638 | 0.0008 | 0.0347 |
| 176.8 | B | 0.1204 | 2.079 | 0.0000 | 0.0237 |
| 178.0 | A | 0.0085 | 27.694 | -0.0006 | 0.0254 |
| 183.7 | B | 0.1351 | 2.437 | 0.0000 | 0.0356 |
| 185.7 | A | 0.0378 | 3.137 | 0.0083 | 0.0120 |
| 190.1 | B | 0.0953 | 1.532 | 0.0000 | 0.0127 |
| 193.1 | A | 0.1370 | 2.167 | 0.0038 | 0.0416 |
| 193.8 | B | 0.0345 | 0.784 | 0.0000 | 0.0025 |
| 196.5 | A | 0.1207 | 2.663 | 0.0097 | 0.0280 |
| 205.7 | A | 0.0335 | 1.404 | -0.0025 | 0.0040 |
| 208.3 | B | 0.3105 | 2.097 | 0.0000 | 0.0357 |
| 209.3 | B | 0.2063 | 2.291 | 0.0000 | 0.0227 |
| 211.6 | A | 0.0552 | 2.594 | -0.0016 | 0.0168 |
| 213.8 | B | 0.2279 | 1.962 | 0.0000 | 0.0349 |
| 213.8 | B | 0.1939 | 1.795 | 0.0000 | 0.0218 |
| 214.1 | A | 0.1319 | 4.403 | -0.0149 | 0.0552 |
| 216.0 | B | 0.1007 | 0.613 | 0.0000 | 0.0051 |
| 216.1 | A | 0.5329 | 6.555 | -0.2200 | 0.2200 |
| 223.3 | B | 0.1839 | 1.329 | 0.0000 | 0.0180 |
| 223.5 | A | 0.0017 | 4.169 | 0.0001 | 0.0006 |
| 224.6 | B | 0.2615 | 2.401 | 0.0000 | 0.0322 |
| 224.8 | A | 0.4265 | 6.054 | -0.1087 | 0.2194 |
| 225.8 | A | 0.3021 | 2.131 | -0.0318 | 0.0373 |
| 226.7 | B | 0.2593 | 1.223 | 0.0000 | 0.0170 |
| 227.4 | A | 0.4770 | 7.693 | -0.1964 | 0.2327 |
| 228.6 | B | 0.2433 | 2.786 | 0.0000 | 0.0485 |
| 229.0 | A | 0.0721 | 1.883 | -0.0084 | 0.0084 |
| 231.7 | B | 0.0402 | 0.949 | 0.0000 | 0.0020 |
| 235.1 | B | 0.5510 | 3.359 | 0.0000 | 0.1189 |
| 235.3 | A | 0.0155 | 3.674 | -0.0013 | 0.0050 |
| 239.7 | B | 0.3593 | 2.821 | 0.0000 | 0.0460 |
| 240.9 | A | 0.0549 | 1.314 | 0.0020 | 0.0048 |
| 241.7 | B | 0.7241 | 5.192 | 0.0000 | 0.2303 |
| 242.7 | A | 0.0457 | 3.109 | 0.0007 | 0.0098 |
| 243.3 | A | 0.0074 | 2.893 | 0.0001 | 0.0019 |
| 244.0 | B | 0.6117 | 5.435 | 0.0000 | 0.1923 |
| 244.9 | A | 0.0478 | 0.962 | -0.0013 | 0.0033 |
| 246.2 | B | 0.3627 | 2.764 | 0.0000 | 0.0406 |
| 246.9 | A | 0.1432 | 1.655 | -0.0042 | 0.0192 |
| 247.7 | B | 0.2563 | 1.994 | 0.0000 | 0.0240 |
| 249.9 | B | 0.1955 | 1.722 | 0.0000 | 0.0183 |
| 251.5 | A | 0.2440 | 3.084 | -0.0406 | 0.0406 |
| 253.4 | A | 0.2914 | 5.497 | -0.0618 | 0.0936 |
| 259.9 | B | 0.3647 | 1.194 | 0.0000 | 0.0173 |
| 261.0 | B | 0.3284 | 2.101 | 0.0000 | 0.0236 |
| 267.5 | A | 0.0611 | 1.251 | -0.0030 | 0.0038 |
| 325.5 | A | 0.0639 | 2.711 | 0.0014 | 0.0064 |
| 329.1 | A | 0.2125 | 1.682 | 0.0085 | 0.0128 |
| 357.0 | B | 0.1800 | 2.922 | 0.0000 | 0.0114 |
| 357.5 | A | 1.1063 | 2.172 | -0.0692 | 0.0692 |
| 362.6 | B | 0.1423 | 2.387 | 0.0000 | 0.0089 |
| 376.1 | B | 0.3829 | 0.691 | 0.0000 | 0.0062 |
| 378.7 | B | 0.3687 | 1.353 | 0.0000 | 0.0103 |
| 386.8 | A | 0.6701 | 3.285 | -0.0338 | 0.0521 |
| 386.9 | A | 0.7200 | 2.216 | -0.0209 | 0.0439 |
| 390.6 | A | 0.6953 | 1.095 | 0.0052 | 0.0195 |
| 395.6 | B | 0.1759 | 1.101 | 0.0000 | 0.0043 |
| 398.5 | A | 0.5668 | 2.867 | 0.0027 | 0.0434 |
| 407.1 | B | 0.9970 | 2.058 | 0.0000 | 0.0466 |
| 411.7 | A | 0.4509 | 2.298 | -0.0062 | 0.0237 |
| 415.0 | B | 0.8563 | 1.864 | 0.0000 | 0.0328 |
| 416.5 | B | 0.7357 | 3.676 | 0.0000 | 0.0498 |
| 418.6 | A | 0.6163 | 4.495 | -0.0462 | 0.0568 |
| 422.1 | B | 0.6357 | 4.826 | 0.0000 | 0.0549 |
| 434.0 | B | 1.3609 | 5.524 | 0.0000 | 0.1174 |
| 434.2 | A | 0.0109 | 5.246 | 0.0008 | 0.0011 |
| 436.4 | B | 1.4226 | 5.597 | 0.0000 | 0.1296 |
| 438.8 | A | 0.1277 | 3.486 | 0.0021 | 0.0098 |
| 444.0 | A | 0.0284 | 5.526 | -0.0020 | 0.0025 |
| 445.6 | A | 0.0831 | 3.720 | -0.0020 | 0.0050 |
| 446.2 | B | 0.4253 | 3.844 | 0.0000 | 0.0222 |
| 450.1 | B | 0.5284 | 2.013 | 0.0000 | 0.0175 |
| 450.9 | A | 0.0799 | 2.623 | 0.0026 | 0.0038 |
| 453.3 | A | 0.0015 | 2.564 | 0.0000 | 0.0001 |
| 455.9 | B | 0.8629 | 3.536 | 0.0000 | 0.0473 |
| 456.0 | A | 0.2190 | 1.663 | 0.0019 | 0.0058 |
| 463.8 | B | 0.7241 | 4.977 | 0.0000 | 0.0510 |
| 466.6 | A | 0.4351 | 3.344 | 0.0245 | 0.0245 |
| 470.3 | B | 0.1203 | 1.129 | 0.0000 | 0.0019 |
| 473.3 | B | 0.1758 | 1.369 | 0.0000 | 0.0029 |
| 516.9 | A | 0.0121 | 1.854 | -0.0001 | 0.0004 |
| 701.7 | A | 0.1743 | 1.312 | -0.0001 | 0.0019 |
| 716.1 | B | 0.2834 | 2.381 | 0.0000 | 0.0030 |
| 716.3 | B | 0.2839 | 2.080 | 0.0000 | 0.0029 |
| 1005.0 | A | 1.7305 | 3.205 | 0.0190 | 0.0190 |
| 1009.3 | B | 1.4763 | 1.540 | 0.0000 | 0.0081 |
| 1023.1 | B | 1.4745 | 0.471 | 0.0000 | 0.0023 |
| 1100.8 | A | 0.0867 | 2.175 | 0.0001 | 0.0006 |

Together with the electrons' part, the tensor at zero strain is:

```
 0.000   0.894   0.000
 0.000   0.082   0.000
 0.000  -1.206   0.000
 5.916   0.000  -1.759
 0.000   6.395   0.000
 1.606   0.000   6.234
```

So r₅₂ is 5.003 from the electrons plus 1.392 from the ions, or 6.395 pm/V. The estimate for d gives an error of 0.001, an error of 0.239 Å² in each atom's Raman slopes 0.014, the tests of the frequencies 0.001 and the error of ε∞ 0.011, which is 0.018 in quadrature. A slow field also strains the crystal, which adds a part that isn't included. The light's frequency is taken as zero.

The error bars are numerical, and rounded up. They leave out the functional's own error, which is usually the larger, and all effects of temperature.
